# A shear to the peak of the stress for S6: PtPb3Cl10

Its self-consistent runs. A gap that is reported also takes in k-points off these meshes
| Program | Functional | Cutoff (eV) | Cell | Å³/atom | k-points | Energy (eV) | Band edges on its mesh (eV) | Pressure (GPa) | Largest force (eV/Å) |
| --- | --- | --- | --- | --- | --- | --- | --- | --- | --- |
| Our DFT code | r2scan+rvv10 | 500 | Pb6Pt2Cl20 | 26.602 | 9 | −118261.75008 | 3.6307 5.6490 | −0.020 | 0.0014 |
| Our DFT code | r2scan+rvv10 | 500 | Pb6Pt2Cl20 | 26.868 | 9 | −118261.73827 | 3.4984 5.5458 | −0.299 | 0.0003 |
| Our DFT code | r2scan+rvv10 | 500 | Pb6Pt2Cl20 | 26.868 | 9 | −118261.73949 | 3.5039 5.5529 | −0.284 | 0.0006 |
| Our DFT code | r2scan+rvv10 | 500 | Pb6Pt2Cl20 | 26.868 | 9 | −118261.74190 | 3.4930 5.5483 | −0.280 | 0.0017 |
| Our DFT code | r2scan+rvv10 | 500 | Pb6Pt2Cl20 | 26.584 | 9 | −118261.75027 | 3.6383 5.6559 | 0.001 | 0.0017 |
| Our DFT code | r2scan+rvv10 | 500 | Pb6Pt2Cl20 | 26.529 | 9 | −118261.69053 | 3.6529 5.6908 | 0.081 | 0.0015 |
| Our DFT code | r2scan+rvv10 | 500 | Pb6Pt2Cl20 | 26.604 | 9 | −118261.69237 | 3.6183 5.6618 | −0.006 | 0.0004 |
| Our DFT code | r2scan+rvv10 | 500 | Pb6Pt2Cl20 | 26.598 | 9 | −118261.69239 | 3.6218 5.6641 | −0.000 | 0.0005 |
| Our DFT code | r2scan+rvv10 | 500 | Pb6Pt2Cl20 | 26.618 | 9 | −118261.52521 | 3.6172 5.6607 | 0.094 | 0.0019 |
| Our DFT code | r2scan+rvv10 | 500 | Pb6Pt2Cl20 | 26.704 | 9 | −118261.52702 | 3.5765 5.6273 | −0.006 | 0.0015 |
| Our DFT code | r2scan+rvv10 | 500 | Pb6Pt2Cl20 | 26.810 | 9 | −118261.27519 | 3.5393 5.6073 | 0.070 | 0.0021 |
| Our DFT code | r2scan+rvv10 | 500 | Pb6Pt2Cl20 | 26.870 | 9 | −118261.27668 | 3.5132 5.5851 | −0.002 | 0.0014 |
| Our DFT code | r2scan+rvv10 | 500 | Pb6Pt2Cl20 | 27.036 | 9 | −118260.96898 | 3.4572 5.5671 | 0.035 | 0.0018 |
| Our DFT code | r2scan+rvv10 | 500 | Pb6Pt2Cl20 | 27.067 | 9 | −118260.96860 | 3.4507 5.5625 | −0.012 | 0.0022 |
| Our DFT code | r2scan+rvv10 | 500 | Pb6Pt2Cl20 | 27.052 | 9 | −118260.96568 | 3.4681 5.5775 | −0.009 | 0.0009 |
| Our DFT code | r2scan+rvv10 | 500 | Pb6Pt2Cl20 | 27.029 | 9 | −118260.96173 | 3.4987 5.5972 | 0.010 | 0.0008 |
| Our DFT code | r2scan+rvv10 | 500 | Pb6Pt2Cl20 | 26.916 | 9 | −118261.01052 | 3.6011 5.6729 | 0.057 | 0.0007 |
| Our DFT code | r2scan+rvv10 | 500 | Pb6Pt2Cl20 | 26.765 | 9 | −118261.09343 | 3.6382 5.7485 | 0.028 | 0.0013 |
| Our DFT code | r2scan+rvv10 | 500 | Pb6Pt2Cl20 | 26.559 | 9 | −118261.14691 | 3.7038 5.7927 | 0.055 | 0.0014 |
| Our DFT code | r2scan+rvv10 | 500 | Pb6Pt2Cl20 | 26.448 | 9 | −118261.14985 | 3.7379 5.8111 | 0.077 | 0.0016 |
| Our DFT code | r2scan+rvv10 | 500 | Pb6Pt2Cl20 | 26.535 | 9 | −118261.15324 | 3.7019 5.7804 | 0.022 | 0.0027 |
| Our DFT code | r2scan+rvv10 | 500 | Pb6Pt2Cl20 | 26.554 | 9 | −118261.15344 | 3.6936 5.7739 | 0.005 | 0.0012 |
| Our DFT code | r2scan+rvv10 | 500 | Pb6Pt2Cl20 | 26.561 | 9 | −118261.15345 | 3.6904 5.7709 | −0.001 | 0.0008 |
| Our DFT code | r2scan+rvv10 | 500 | Pb6Pt2Cl20 | 26.787 | 9 | −118261.41131 | 3.5440 5.6031 | −0.009 | 0.0013 |
| Our DFT code | r2scan+rvv10 | 500 | Pb6Pt2Cl20 | 26.778 | 9 | −118261.41151 | 3.5480 5.6064 | 0.000 | 0.0005 |
| Our DFT code | r2scan+rvv10 | 500 | Pb6Pt2Cl20 | 26.953 | 9 | −118261.12730 | 3.4842 5.5736 | 0.017 | 0.0016 |
| Our DFT code | r2scan+rvv10 | 500 | Pb6Pt2Cl20 | 26.968 | 9 | −118261.12700 | 3.4796 5.5704 | −0.005 | 0.0013 |
| Our DFT code | r2scan+rvv10 | 500 | Pb6Pt2Cl20 | 26.919 | 9 | −118261.20332 | 3.4961 5.5774 | −0.003 | 0.0015 |
| Our DFT code | r2scan+rvv10 | 500 | Pb6Pt2Cl20 | 27.017 | 9 | −118261.04870 | 3.4635 5.5655 | −0.007 | 0.0012 |
| Our DFT code | r2scan+rvv10 | 500 | Pb6Pt2Cl20 | 27.009 | 9 | −118261.04733 | 3.4700 5.5717 | −0.005 | 0.0008 |
